# A set of vacancies for F1-1: Lu6GeAu

Its self-consistent runs, the preliminary ones and those for corrections included. Energies and band edges depend on the cutoff and k-points, and different programs and functionals share no zero
| Program | Functional | Cutoff (eV) | Cell | Å³/atom | k-points | Energy (eV) | Pressure (GPa) | Largest force (eV/Å) |
| --- | --- | --- | --- | --- | --- | --- | --- | --- |
| Our DFT code | r2scan+rvv10 | 500 | Lu24Au4Ge4 | 25.677 | 6 | −423646.01611 | −0.590 | 0.0323 |
| Our DFT code | r2scan+rvv10 | 500 | Lu24Au4Ge4 | 25.456 | 16 | −423646.01067 | −0.003 | 0.0066 |
| Our DFT code | r2scan+rvv10 | 500 | Lu24Au4Ge4 | 25.456 | 30 | −423646.00811 | −0.001 | 0.0124 |
| Our DFT code | r2scan+rvv10 | 500 | Lu47Au8Ge8 | 25.860 | 10 | −832548.98066 | −1.007 | 0.0025 |
| Our DFT code | r2scan+rvv10 | 500 | Lu47Au8Ge8 | 25.860 | 10 | −832548.82168 | −0.980 | 0.0115 |
| Our DFT code | r2scan+rvv10 | 500 | Lu47Au8Ge8 | 25.860 | 8 | −832548.92920 | −0.427 | 0.0116 |
| Our DFT code | r2scan+rvv10 | 500 | Lu24Au4Ge4 | 25.456 | 48 | −423646.01275 | 0.009 | 0.0182 |
| Our DFT code | r2scan+rvv10 | 500 | Lu24Au4Ge4 | 25.456 | 20 | −423646.00899 |  |  |
| Our DFT code | r2scan+rvv10 | 500 | Lu24Au4Ge4 | 25.456 | 14 | −423646.02504 | 0.005 | 0.0170 |
| Our DFT code | r2scan+rvv10 | 500 | Lu47Au8Ge8 | 25.860 | 50 | −832548.97479 | −1.010 | 0.0089 |
| Our DFT code | r2scan+rvv10 | 500 | Lu47Au8Ge8 | 25.860 | 32 | −832548.91911 | −0.428 | 0.0151 |
| Our DFT code | r2scan+rvv10 | 500 | Lu48Au8Ge8 | 25.456 | 10 | −847292.04810 | 0.013 | 0.0173 |
| Our DFT code | r2scan+rvv10 | 500 | Lu48Au7Ge8 | 25.860 | 8 | −834128.69224 | −0.293 | 0.0031 |
| Our DFT code | r2scan+rvv10 | 500 | Lu48Au7Ge8 | 25.860 | 8 | −834128.58040 | −0.235 | 0.0075 |
| Our DFT code | r2scan+rvv10 | 500 | Lu48Au7Ge8 | 25.860 | 32 | −834128.67595 | −0.292 | 0.0115 |
| Our DFT code | r2scan+rvv10 | 500 | Lu48Au7Ge8 | 25.860 | 32 | −834128.56837 | −0.235 | 0.0107 |
| Our DFT code | r2scan+rvv10 | 500 | Lu48Au8Ge8 | 25.456 | 8 | −847292.04813 | 0.013 | 0.0070 |
| Our DFT code | r2scan+rvv10 | 500 | Lu48Au8Ge7 | 25.860 | 8 | −842987.55749 | −0.329 | 0.0136 |
| Our DFT code | r2scan+rvv10 | 500 | Lu48Au8Ge7 | 25.860 | 8 | −842987.29104 | −0.175 | 0.0113 |
| Our DFT code | r2scan+rvv10 | 500 | Lu48Au8Ge7 | 25.860 | 32 | −842987.54811 | −0.329 | 0.0178 |
| Our DFT code | r2scan+rvv10 | 500 | Lu48Au8Ge8 | 25.456 | 8 | −847292.04835 | 0.009 | 0.0145 |

Further known sources of error: forms, sites, paths or phases that the search missed.
